# A search for the whole electrode reaction for F2-1: CaCu5P4O16

Its self-consistent runs, the preliminary ones and those for corrections included. Energies and band edges depend on the program, functional, cutoff and k-points
| Program | Functional | Cutoff (eV) | Cell | Å³/atom | k-points | Energy (eV) | Pressure (GPa) | Largest force (eV/Å) |
| --- | --- | --- | --- | --- | --- | --- | --- | --- |
| VASP | r2scan+rvv10 (spin) | 500 | Cu3P2O8 | 10.890 | 26 | −117.58937 |  | 0.5190 |
| VASP | r2scan+rvv10 (spin) | 600 | Cu3P2O8 | 10.670 | 26 | −117.64246 | −0.038 | 0.0138 |
| VASP | r2scan+rvv10 (spin) | 600 | Cu3P2O8 | 10.670 | 76 | −117.64260 | −0.022 | 0.0144 |
| VASP | r2scan+rvv10 | 500 | Cu3P2O8 | 10.670 | 38 | −116.55848 |  | 0.3658 |
| VASP | r2scan+rvv10 (spin) | 500 | Cu3P2O8 | 10.670 | 38 | −117.64516 |  | 0.0185 |
| VASP | r2scan+rvv10 (spin) | 500 | Cu3P2O8 | 10.670 | 38 | −117.66843 |  | 0.0794 |
| VASP | r2scan+rvv10 (spin) | 500 | Cu6P4O16 | 10.670 | 22 | −235.34222 |  | 0.0918 |
| VASP | r2scan+rvv10 (spin) | 500 | Cu3P2O8 | 10.670 | 42 | −117.64555 |  | 0.0187 |
| VASP | r2scan+rvv10 (spin) | 500 | Cu6P4O16 | 10.670 | 20 | −235.30884 |  | 0.0985 |
| VASP | r2scan+rvv10 (spin) | 500 | Cu3P2O8 | 10.670 | 38 | −117.64598 |  | 0.0170 |
| VASP | r2scan+rvv10 (spin) | 600 | Cu3P2O8 | 10.670 | 76 | −117.66611 | 0.011 | 0.0824 |
| VASP | r2scan+rvv10 (spin) | 500 | Ca6Cu6P8O32 | 12.328 | 5 | −516.67561 |  | 0.5607 |
| VASP | r2scan+rvv10 (spin) | 600 | Ca6Cu6P8O32 | 12.021 | 4 | −516.92029 | 0.100 | 0.0188 |
| VASP | r2scan+rvv10 | 500 | Ca6Cu6P8O32 | 12.021 | 5 | −514.37500 |  | 0.4960 |
| VASP | r2scan+rvv10 (spin) | 500 | Ca6Cu6P8O32 | 12.021 | 5 | −516.86727 |  | 0.0380 |
| VASP | r2scan+rvv10 (spin) | 500 | Ca6Cu6P8O32 | 12.021 | 5 | −516.92081 |  | 0.1160 |
| VASP | r2scan+rvv10 (spin) | 500 | Ca6Cu6P8O32 | 12.021 | 5 | −516.86555 |  | 0.0350 |
| VASP | r2scan+rvv10 (spin) | 600 | Ca6Cu6P8O32 | 12.021 | 14 | −516.97612 | −0.027 | 0.1096 |
| VASP | r2scan+rvv10 (spin) | 500 | O10P2Cu5 | 11.495 | 14 | −153.10725 |  | 0.5840 |
| VASP | r2scan+rvv10 (spin) | 600 | O10P2Cu5 | 11.125 | 14 | −153.20528 | −0.020 | 0.0248 |
| VASP | r2scan+rvv10 (spin) | 600 | O10P2Cu5 | 11.125 | 76 | −153.20523 | −0.021 | 0.0242 |
| VASP | r2scan+rvv10 | 500 | O10P2Cu5 | 11.125 | 31 | −152.05312 |  | 0.3846 |
| VASP | r2scan+rvv10 (spin) | 500 | O10P2Cu5 | 11.125 | 31 | −153.21377 |  | 0.0293 |
| VASP | r2scan+rvv10 (spin) | 500 | O10P2Cu5 | 11.125 | 31 | −153.28994 |  | 0.1359 |
| VASP | r2scan+rvv10 (spin) | 500 | O10P2Cu5 | 11.125 | 31 | −153.28667 |  | 0.2342 |
| VASP | r2scan+rvv10 (spin) | 500 | O10P2Cu5 | 11.125 | 31 | −153.32194 |  | 0.2050 |
| VASP | r2scan+rvv10 (spin) | 500 | O10P2Cu5 | 11.125 | 31 | −153.25912 |  | 0.1609 |
| VASP | r2scan+rvv10 (spin) | 500 | O20P4Cu10 | 11.125 | 16 | −306.66279 |  | 0.1964 |
| VASP | r2scan+rvv10 (spin) | 500 | O10P2Cu5 | 11.125 | 31 | −153.21227 |  | 0.0300 |
| VASP | r2scan+rvv10 (spin) | 600 | O10P2Cu5 | 11.100 | 10 | −153.32504 | −0.001 | 0.0166 |
| VASP | r2scan+rvv10 (spin) | 600 | O20P4Cu10 | 11.126 | 5 | −306.67096 | 0.039 | 0.0144 |
| VASP | r2scan+rvv10 (spin) | 500 | Ca4Cu4P8O28 | 11.849 | 6 | −429.49729 |  | 0.3191 |
| VASP | r2scan+rvv10 (spin) | 600 | Ca4Cu4P8O28 | 11.529 | 4 | −429.68714 | 0.140 | 0.0249 |
| VASP | r2scan+rvv10 | 500 | Ca4Cu4P8O28 | 11.529 | 6 | −427.51275 |  | 0.2536 |
| VASP | r2scan+rvv10 (spin) | 500 | Ca4Cu4P8O28 | 11.529 | 6 | −429.62881 |  | 0.0403 |
| VASP | r2scan+rvv10 (spin) | 500 | Ca4Cu4P8O28 | 11.529 | 6 | −429.62959 |  | 0.0361 |
| VASP | r2scan+rvv10 (spin) | 500 | Ca4Cu4P8O28 | 11.529 | 6 | −429.63223 |  | 0.0359 |
| VASP | r2scan+rvv10 (spin) | 600 | Ca4Cu4P8O28 | 11.529 | 17 | −429.69201 | 0.072 | 0.0276 |
| VASP | r2scan+rvv10 (spin) | 500 | Ca3P2O8 | 11.381 | 7 | −140.33340 |  | 0.0481 |
| VASP | r2scan+rvv10 | 600 | Ca3P2O8 | 11.227 | 5 | −140.37692 | −0.016 | 0.0044 |
| VASP | r2scan+rvv10 | 600 | Ca3P2O8 | 11.227 | 28 | −140.37697 | 0.008 | 0.0041 |
| VASP | r2scan+rvv10 (spin) | 500 | Li6P2O8 | 9.560 | 12 | −130.10770 |  | 0.0732 |
| VASP | r2scan+rvv10 | 600 | Li6P2O8 | 9.485 | 10 | −130.15363 | 0.030 | 0.0209 |
| VASP | r2scan+rvv10 | 600 | Li6P2O8 | 9.485 | 36 | −130.15378 | 0.026 | 0.0209 |
| VASP | r2scan+rvv10 (spin) | 500 | Cu1 | 11.454 | 20 | −10.59247 |  | 0.0000 |
| VASP | r2scan+rvv10 | 600 | Cu1 | 11.268 | 72 | −10.54406 | −0.087 | 0.0000 |
| VASP | r2scan+rvv10 (spin) | 500 | Cu1 | 11.268 | 120 | −10.55269 |  | 0.0000 |
| VASP | r2scan+rvv10 | 500 | Cu1 | 11.268 | 120 | −10.55269 |  | 0.0000 |
| VASP | r2scan+rvv10 | 600 | Cu1 | 11.268 | 286 | −10.54506 | 0.047 | 0.0000 |
